# A comparison of methods: Li18ScAlCrGa2FeP12

The nominal charges in Li18ScAlCrGa2FeP12 are Li +1, Sc +3, Al +3, Cr +3, Ga +3, Fe +3 and P -3.

VASP's OUTCAR for polymorph F1, relaxed in r2SCAN+D3(BJ)
  FREE ENERGIE OF THE ION-ELECTRON SYSTEM (eV)
  ---------------------------------------------------
  free  energy   TOTEN  =      -291.31237416 eV
  energy  without entropy=     -291.31237416  energy(sigma->0) =     -291.31237416
 Edisp (eV)   -5.08733
  in kB      -3.46164    -3.46380    -3.45773    -0.00000    -0.00000    -0.12062
  external pressure =       -3.46 kB  Pullay stress =        0.00 kB
 VOLUME and BASIS-vectors are now :
 -----------------------------------------------------------------------------
  energy-cutoff  :      600.00
  volume of cell :      577.96
      direct lattice vectors                 reciprocal lattice vectors
    -2.544889672  0.000000000  5.141687461     0.000104050 -0.000000000  0.194540178
     6.441427242 -8.727607342 -0.003445196     0.077643103 -0.057289470  0.038429627
     6.441427242  8.727607342 -0.003445196     0.077643103  0.057289470  0.038429627
  length of vectors
     5.737021299 10.847263558 10.847263558     0.194540206  0.103862269  0.103862269

VASP's OUTCAR for polymorph F1, relaxed in r2SCAN+D4
  FREE ENERGIE OF THE ION-ELECTRON SYSTEM (eV)
  ---------------------------------------------------
  free  energy   TOTEN  =      -288.58226606 eV
  energy  without entropy=     -288.58226606  energy(sigma->0) =     -288.58226606
  Edisp (eV):   -2.28953
  in kB      -3.29255    -3.30854    -3.30772     0.00000    -0.00000     0.04491
  external pressure =       -3.30 kB  Pullay stress =        0.00 kB
 VOLUME and BASIS-vectors are now :
 -----------------------------------------------------------------------------
  energy-cutoff  :      600.00
  volume of cell :      588.01
      direct lattice vectors                 reciprocal lattice vectors
    -2.559365668  0.000000000  5.168149564     0.000064371 -0.000000000  0.193524730
     6.480712399 -8.779449362 -0.002155647     0.077164723 -0.056951180  0.038213434
     6.480712399  8.779449362 -0.002155647     0.077164723  0.056951180  0.038213434
  length of vectors
     5.767158966 10.912303558 10.912303558     0.193524741  0.103238064  0.103238064

VASP's OUTCAR for polymorph F1, relaxed in r2SCAN+rVV10
  FREE ENERGIE OF THE ION-ELECTRON SYSTEM (eV)
  ---------------------------------------------------
  free  energy   TOTEN  =      -280.91331458 eV
  energy  without entropy=     -280.91331458  energy(sigma->0) =     -280.91331458
  in kB      -3.99191    -4.05188    -4.02101    -0.00000     0.00000    -0.06982
  external pressure =       -4.02 kB  Pullay stress =        0.00 kB
 VOLUME and BASIS-vectors are now :
 -----------------------------------------------------------------------------
  energy-cutoff  :      600.00
  volume of cell :      589.68
      direct lattice vectors                 reciprocal lattice vectors
    -2.573478034 -0.000000000  5.164809412    -0.000504638  0.000000000  0.193366540
     6.486629010 -8.789122751  0.016928467     0.076981536 -0.056888499  0.038357716
     6.486629010  8.789122751  0.016928467     0.076981536  0.056888499  0.038357716
  length of vectors
     5.770445862 10.923613012 10.923613012     0.193367198  0.103120185  0.103120185

VASP's OUTCAR for CrP, relaxed in r2SCAN+D3(BJ)
  FREE ENERGIE OF THE ION-ELECTRON SYSTEM (eV)
  ---------------------------------------------------
  free  energy   TOTEN  =      -109.18403636 eV
  energy  without entropy=     -109.17310167  energy(sigma->0) =     -109.17856901
 Edisp (eV)   -1.73167
  in kB     -13.46086   -15.59191   -16.66657     0.00000     0.00000     0.00000
  external pressure =      -15.24 kB  Pullay stress =        0.00 kB
 VOLUME and BASIS-vectors are now :
 -----------------------------------------------------------------------------
  energy-cutoff  :      600.00
  volume of cell :      110.38
      direct lattice vectors                 reciprocal lattice vectors
     0.000000000 -3.388660584  0.000000000    -0.000000000 -0.295101848 -0.000000000
    -5.455297488  0.000000000  0.000000000    -0.183308060 -0.000000000 -0.000000000
     0.000000000  0.000000000 -5.971096792    -0.000000000 -0.000000000 -0.167473420
  length of vectors
     3.388660584  5.455297488  5.971096792     0.295101848  0.183308060  0.167473420

VASP's OUTCAR for CrP, relaxed in r2SCAN+D4
  FREE ENERGIE OF THE ION-ELECTRON SYSTEM (eV)
  ---------------------------------------------------
  free  energy   TOTEN  =      -109.10056814 eV
  energy  without entropy=     -109.08932340  energy(sigma->0) =     -109.09494577
  Edisp (eV):   -1.63624
  in kB      -8.91975    -9.39872    -9.87458     0.00000     0.00000     0.00000
  external pressure =       -9.40 kB  Pullay stress =        0.00 kB
 VOLUME and BASIS-vectors are now :
 -----------------------------------------------------------------------------
  energy-cutoff  :      600.00
  volume of cell :      111.32
      direct lattice vectors                 reciprocal lattice vectors
     0.000000000 -3.401691291  0.000000000     0.000000000 -0.293971414  0.000000000
    -5.475309038  0.000000000  0.000000000    -0.182638093  0.000000000  0.000000000
     0.000000000  0.000000000 -5.976932997     0.000000000  0.000000000 -0.167309890
  length of vectors
     3.401691291  5.475309038  5.976932997     0.293971414  0.182638093  0.167309890

VASP's OUTCAR for CrP, relaxed in r2SCAN+rVV10
  FREE ENERGIE OF THE ION-ELECTRON SYSTEM (eV)
  ---------------------------------------------------
  free  energy   TOTEN  =      -105.76845766 eV
  energy  without entropy=     -105.75690370  energy(sigma->0) =     -105.76268068
  in kB     -14.95737   -17.75504   -15.63423    -0.00000     0.00000     0.00000
  external pressure =      -16.12 kB  Pullay stress =        0.00 kB
 VOLUME and BASIS-vectors are now :
 -----------------------------------------------------------------------------
  energy-cutoff  :      600.00
  volume of cell :      111.90
      direct lattice vectors                 reciprocal lattice vectors
     0.000000000 -3.414374510  0.000000000    -0.000000000 -0.292879412 -0.000000000
    -5.479503367  0.000000000  0.000000000    -0.182498291 -0.000000000 -0.000000000
     0.000000000  0.000000000 -5.981205829    -0.000000000 -0.000000000 -0.167190367
  length of vectors
     3.414374510  5.479503367  5.981205829     0.292879412  0.182498291  0.167190367

VASP's OUTCAR for FeP, relaxed in r2SCAN+D3(BJ)
  FREE ENERGIE OF THE ION-ELECTRON SYSTEM (eV)
  ---------------------------------------------------
  free  energy   TOTEN  =      -103.72481033 eV
  energy  without entropy=     -103.71334404  energy(sigma->0) =     -103.71907718
 Edisp (eV)   -1.87451
  in kB     -29.59474   -28.26499   -28.74688     0.00000     0.00000     0.00000
  external pressure =      -28.87 kB  Pullay stress =        0.00 kB
 VOLUME and BASIS-vectors are now :
 -----------------------------------------------------------------------------
  energy-cutoff  :      600.00
  volume of cell :       87.50
      direct lattice vectors                 reciprocal lattice vectors
     0.000000000 -3.021590704  0.000000000     0.000000000 -0.330951508  0.000000000
    -5.099401982  0.000000000  0.000000000    -0.196101426  0.000000000  0.000000000
     0.000000000  0.000000000 -5.678977119     0.000000000  0.000000000 -0.176088049
  length of vectors
     3.021590704  5.099401982  5.678977119     0.330951508  0.196101426  0.176088049

VASP's OUTCAR for FeP, relaxed in r2SCAN+D4
  FREE ENERGIE OF THE ION-ELECTRON SYSTEM (eV)
  ---------------------------------------------------
  free  energy   TOTEN  =      -103.25732324 eV
  energy  without entropy=     -103.24549039  energy(sigma->0) =     -103.25140681
  Edisp (eV):   -1.39654
  in kB     -28.46529   -28.73033   -28.59385    -0.00000     0.00000     0.00000
  external pressure =      -28.60 kB  Pullay stress =        0.00 kB
 VOLUME and BASIS-vectors are now :
 -----------------------------------------------------------------------------
  energy-cutoff  :      600.00
  volume of cell :       88.05
      direct lattice vectors                 reciprocal lattice vectors
     0.000000000 -3.032344682  0.000000000    -0.000000000 -0.329777814 -0.000000000
    -5.105961151  0.000000000  0.000000000    -0.195849512 -0.000000000 -0.000000000
     0.000000000  0.000000000 -5.686729900    -0.000000000 -0.000000000 -0.175847986
  length of vectors
     3.032344682  5.105961151  5.686729900     0.329777814  0.195849512  0.175847986

VASP's OUTCAR for FeP, relaxed in r2SCAN+rVV10
  FREE ENERGIE OF THE ION-ELECTRON SYSTEM (eV)
  ---------------------------------------------------
  free  energy   TOTEN  =       -99.98787056 eV
  energy  without entropy=      -99.97609653  energy(sigma->0) =      -99.98198355
  in kB     -28.49192   -25.64749   -30.13837    -0.00000     0.00000     0.00000
  external pressure =      -28.09 kB  Pullay stress =        0.00 kB
 VOLUME and BASIS-vectors are now :
 -----------------------------------------------------------------------------
  energy-cutoff  :      600.00
  volume of cell :       88.27
      direct lattice vectors                 reciprocal lattice vectors
     0.000000000 -3.031943173  0.000000000    -0.000000000 -0.329821485 -0.000000000
    -5.111991323  0.000000000  0.000000000    -0.195618485 -0.000000000 -0.000000000
     0.000000000  0.000000000 -5.695130208    -0.000000000 -0.000000000 -0.175588611
  length of vectors
     3.031943173  5.111991323  5.695130208     0.329821485  0.195618485  0.175588611

VASP's OUTCAR for Li3P, relaxed in r2SCAN+D3(BJ)
  FREE ENERGIE OF THE ION-ELECTRON SYSTEM (eV)
  ---------------------------------------------------
  free  energy   TOTEN  =       -50.31431610 eV
  energy  without entropy=      -50.31431610  energy(sigma->0) =      -50.31431610
 Edisp (eV)   -1.10360
  in kB      -1.56236    -1.56236    -0.92452     0.00000    -0.00000     0.00000
  external pressure =       -1.35 kB  Pullay stress =        0.00 kB
 VOLUME and BASIS-vectors are now :
 -----------------------------------------------------------------------------
  energy-cutoff  :      600.00
  volume of cell :      113.08
      direct lattice vectors                 reciprocal lattice vectors
     4.184237959  0.000000000  0.000000000     0.238992144  0.137982179 -0.000000000
    -2.092118980  3.623656368  0.000000000    -0.000000000  0.275964357  0.000000000
     0.000000000  0.000000000  7.457960971     0.000000000 -0.000000000  0.134084907
  length of vectors
     4.184237959  4.184237959  7.457960971     0.275964357  0.275964357  0.134084907

VASP's OUTCAR for Li3P, relaxed in r2SCAN+D4
  FREE ENERGIE OF THE ION-ELECTRON SYSTEM (eV)
  ---------------------------------------------------
  free  energy   TOTEN  =       -49.51609764 eV
  energy  without entropy=      -49.51609764  energy(sigma->0) =      -49.51609764
  Edisp (eV):   -0.28583
  in kB      -1.70037    -1.70037    -1.56143     0.00000     0.00000     0.00000
  external pressure =       -1.65 kB  Pullay stress =        0.00 kB
 VOLUME and BASIS-vectors are now :
 -----------------------------------------------------------------------------
  energy-cutoff  :      600.00
  volume of cell :      116.24
      direct lattice vectors                 reciprocal lattice vectors
     4.221271795  0.000000000  0.000000000     0.236895431  0.136771641 -0.000000000
    -2.110635898  3.655728611  0.000000000    -0.000000000  0.273543281  0.000000000
     0.000000000  0.000000000  7.532290507     0.000000000 -0.000000000  0.132761741
  length of vectors
     4.221271795  4.221271795  7.532290507     0.273543281  0.273543281  0.132761741

VASP's OUTCAR for Li3P, relaxed in r2SCAN+rVV10
  FREE ENERGIE OF THE ION-ELECTRON SYSTEM (eV)
  ---------------------------------------------------
  free  energy   TOTEN  =       -48.44215909 eV
  energy  without entropy=      -48.44215909  energy(sigma->0) =      -48.44215909
  in kB      -1.75788    -1.75788    -1.57204     0.00000    -0.00000     0.00000
  external pressure =       -1.70 kB  Pullay stress =        0.00 kB
 VOLUME and BASIS-vectors are now :
 -----------------------------------------------------------------------------
  energy-cutoff  :      600.00
  volume of cell :      116.53
      direct lattice vectors                 reciprocal lattice vectors
     4.224624604  0.000000000  0.000000000     0.236707422  0.136663094 -0.000000000
    -2.112312302  3.658632228  0.000000000    -0.000000000  0.273326188  0.000000000
     0.000000000  0.000000000  7.539038377     0.000000000 -0.000000000  0.132642911
  length of vectors
     4.224624604  4.224624604  7.539038377     0.273326188  0.273326188  0.132642911

VASP's OUTCAR for ScP, relaxed in r2SCAN+D3(BJ)
  FREE ENERGIE OF THE ION-ELECTRON SYSTEM (eV)
  ---------------------------------------------------
  free  energy   TOTEN  =       -26.63537482 eV
  energy  without entropy=      -26.63362960  energy(sigma->0) =      -26.63450221
 Edisp (eV)   -0.42476
  in kB      -4.42036    -4.42036    -4.42036    -0.00000    -0.00000     0.00000
  external pressure =       -4.42 kB  Pullay stress =        0.00 kB
 VOLUME and BASIS-vectors are now :
 -----------------------------------------------------------------------------
  energy-cutoff  :      600.00
  volume of cell :       36.87
      direct lattice vectors                 reciprocal lattice vectors
     0.000000000  2.641675510  2.641675510    -0.189273814  0.189273814  0.189273814
     2.641675510  0.000000000  2.641675510     0.189273814 -0.189273814  0.189273814
     2.641675510  2.641675510 -0.000000000     0.189273814  0.189273814 -0.189273814
  length of vectors
     3.735893333  3.735893333  3.735893333     0.327831863  0.327831863  0.327831863

VASP's OUTCAR for ScP, relaxed in r2SCAN+D4
  FREE ENERGIE OF THE ION-ELECTRON SYSTEM (eV)
  ---------------------------------------------------
  free  energy   TOTEN  =       -26.48331720 eV
  energy  without entropy=      -26.48166305  energy(sigma->0) =      -26.48249012
  Edisp (eV):   -0.26940
  in kB      -5.43674    -5.43674    -5.43674     0.00000     0.00000     0.00000
  external pressure =       -5.44 kB  Pullay stress =        0.00 kB
 VOLUME and BASIS-vectors are now :
 -----------------------------------------------------------------------------
  energy-cutoff  :      600.00
  volume of cell :       37.19
      direct lattice vectors                 reciprocal lattice vectors
     0.000000000  2.649387127  2.649387127    -0.188722892  0.188722892  0.188722892
     2.649387127  0.000000000  2.649387127     0.188722892 -0.188722892  0.188722892
     2.649387127  2.649387127 -0.000000000     0.188722892  0.188722892 -0.188722892
  length of vectors
     3.746799206  3.746799206  3.746799206     0.326877637  0.326877637  0.326877637

VASP's OUTCAR for ScP, relaxed in r2SCAN+rVV10
  FREE ENERGIE OF THE ION-ELECTRON SYSTEM (eV)
  ---------------------------------------------------
  free  energy   TOTEN  =       -25.85791181 eV
  energy  without entropy=      -25.85620983  energy(sigma->0) =      -25.85706082
  in kB      -7.29526    -7.29526    -7.29526     0.00000    -0.00000     0.00000
  external pressure =       -7.30 kB  Pullay stress =        0.00 kB
 VOLUME and BASIS-vectors are now :
 -----------------------------------------------------------------------------
  energy-cutoff  :      600.00
  volume of cell :       37.36
      direct lattice vectors                 reciprocal lattice vectors
    -0.000000000  2.653440031  2.653440031    -0.188434634  0.188434634  0.188434634
     2.653440031 -0.000000000  2.653440031     0.188434634 -0.188434634  0.188434634
     2.653440031  2.653440031  0.000000000     0.188434634  0.188434634 -0.188434634
  length of vectors
     3.752530879  3.752530879  3.752530879     0.326378359  0.326378359  0.326378359

VASP's OUTCAR for Li3AlP2, relaxed in r2SCAN+D3(BJ)
  FREE ENERGIE OF THE ION-ELECTRON SYSTEM (eV)
  ---------------------------------------------------
  free  energy   TOTEN  =       -86.26157635 eV
  energy  without entropy=      -86.26157635  energy(sigma->0) =      -86.26157635
 Edisp (eV)   -1.67797
  in kB      -1.51962    -1.08202    -1.34199     0.00000     0.00000     0.00000
  external pressure =       -1.31 kB  Pullay stress =        0.00 kB
 VOLUME and BASIS-vectors are now :
 -----------------------------------------------------------------------------
  energy-cutoff  :      600.00
  volume of cell :      192.45
      direct lattice vectors                 reciprocal lattice vectors
    -0.000000000 -0.000000000  5.763656403     0.000000000 -0.086904659  0.173500974
     5.803619449  0.000000000  0.000000000     0.172306267  0.086904659  0.000000000
    -2.901809724  5.753431496  2.881828201    -0.000000000  0.173809317  0.000000000
  length of vectors
     5.763656403  5.803619449  7.058853125     0.194048983  0.192981526  0.173809317

VASP's OUTCAR for Li3AlP2, relaxed in r2SCAN+D4
  FREE ENERGIE OF THE ION-ELECTRON SYSTEM (eV)
  ---------------------------------------------------
  free  energy   TOTEN  =       -85.33590069 eV
  energy  without entropy=      -85.33590069  energy(sigma->0) =      -85.33590069
  Edisp (eV):   -0.73322
  in kB      -1.53551    -1.22985    -1.40909     0.00000     0.00000     0.00000
  external pressure =       -1.39 kB  Pullay stress =        0.00 kB
 VOLUME and BASIS-vectors are now :
 -----------------------------------------------------------------------------
  energy-cutoff  :      600.00
  volume of cell :      195.52
      direct lattice vectors                 reciprocal lattice vectors
    -0.000000000 -0.000000000  5.790969339     0.000000000 -0.086422723  0.172682662
     5.835756984  0.000000000  0.000000000     0.171357375  0.086422723  0.000000000
    -2.917878492  5.785515459  2.895484669    -0.000000000  0.172845446  0.000000000
  length of vectors
     5.790969339  5.835756984  7.097185040     0.193101499  0.191917266  0.172845446

VASP's OUTCAR for Li3AlP2, relaxed in r2SCAN+rVV10
  FREE ENERGIE OF THE ION-ELECTRON SYSTEM (eV)
  ---------------------------------------------------
  free  energy   TOTEN  =       -83.37152281 eV
  energy  without entropy=      -83.37152281  energy(sigma->0) =      -83.37152281
  in kB      -1.68678    -1.43916    -1.55657    -0.00000    -0.00000     0.00000
  external pressure =       -1.56 kB  Pullay stress =        0.00 kB
 VOLUME and BASIS-vectors are now :
 -----------------------------------------------------------------------------
  energy-cutoff  :      600.00
  volume of cell :      196.21
      direct lattice vectors                 reciprocal lattice vectors
     0.000000000  0.000000000  5.797443996     0.000000000 -0.086319611  0.172489808
     5.842884884  0.000000000  0.000000000     0.171148332  0.086319611 -0.000000000
    -2.921442442  5.792426472  2.898721998    -0.000000000  0.172639222 -0.000000000
  length of vectors
     5.797443996  5.842884884  7.105604802     0.192882889  0.191684185  0.172639222

VASP's OUTCAR for Li3GaP2, relaxed in r2SCAN+D3(BJ)
  FREE ENERGIE OF THE ION-ELECTRON SYSTEM (eV)
  ---------------------------------------------------
  free  energy   TOTEN  =       -94.30494217 eV
  energy  without entropy=      -94.30494217  energy(sigma->0) =      -94.30494217
 Edisp (eV)   -1.71871
  in kB      -2.76876    -2.76876    -2.23297     0.00000    -0.00000     0.00000
  external pressure =       -2.59 kB  Pullay stress =        0.00 kB
 VOLUME and BASIS-vectors are now :
 -----------------------------------------------------------------------------
  energy-cutoff  :      600.00
  volume of cell :      189.11
      direct lattice vectors                 reciprocal lattice vectors
     0.000000000 -5.787213375  0.000000000     0.000000000 -0.172794735  0.088550367
    -5.787213375  0.000000000  0.000000000    -0.172794735 -0.000000000 -0.088550367
     2.893606688 -2.893606688 -5.646504008    -0.000000000 -0.000000000 -0.177100733
  length of vectors
     5.787213375  5.787213375  6.973444403     0.194162787  0.194162787  0.177100733

VASP's OUTCAR for Li3GaP2, relaxed in r2SCAN+D4
  FREE ENERGIE OF THE ION-ELECTRON SYSTEM (eV)
  ---------------------------------------------------
  free  energy   TOTEN  =       -93.43180032 eV
  energy  without entropy=      -93.43180032  energy(sigma->0) =      -93.43180032
  Edisp (eV):   -0.82777
  in kB      -2.86559    -2.86559    -2.36943     0.00000     0.00000     0.00000
  external pressure =       -2.70 kB  Pullay stress =        0.00 kB
 VOLUME and BASIS-vectors are now :
 -----------------------------------------------------------------------------
  energy-cutoff  :      600.00
  volume of cell :      191.80
      direct lattice vectors                 reciprocal lattice vectors
     0.000000000 -5.815171283  0.000000000     0.000000000 -0.171963980  0.088156961
    -5.815171283  0.000000000  0.000000000    -0.171963980 -0.000000000 -0.088156961
     2.907585641 -2.907585641 -5.671701866    -0.000000000 -0.000000000 -0.176313922
  length of vectors
     5.815171283  5.815171283  7.005448635     0.193244043  0.193244043  0.176313922

VASP's OUTCAR for Li3GaP2, relaxed in r2SCAN+rVV10
  FREE ENERGIE OF THE ION-ELECTRON SYSTEM (eV)
  ---------------------------------------------------
  free  energy   TOTEN  =       -90.59555449 eV
  energy  without entropy=      -90.59555449  energy(sigma->0) =      -90.59555449
  in kB      -2.75814    -2.75814    -2.28477     0.00000     0.00000     0.00000
  external pressure =       -2.60 kB  Pullay stress =        0.00 kB
 VOLUME and BASIS-vectors are now :
 -----------------------------------------------------------------------------
  energy-cutoff  :      600.00
  volume of cell :      192.42
      direct lattice vectors                 reciprocal lattice vectors
    -5.821753907  0.000000000  0.000000000    -0.171769542  0.000000000 -0.088067870
     0.000000000  5.821753907  0.000000000    -0.000000000  0.171769542 -0.088067870
     2.910876953 -2.910876953 -5.677439464    -0.000000000  0.000000000 -0.176135740
  length of vectors
     5.821753907  5.821753907  7.012825974     0.193030374  0.193030374  0.176135740
